# Inelastic neutron scattering: Sn2B2OF8, polymorph S9

The nominal charges in Sn2B2OF8 are Sn +2, B +3, O -2 and F -1.

Inelastic neutron scattering of polymorph S9: peaks of a powder's coherent one-phonon spectrum at 20 K, from the learned potential's phonons, averaged over Q from 2 to 10 1/Å
A peak is a bin, 1.30 meV wide, that stands over three combined standard errors above the dip between it and any higher one. The search starts after the first bin that lies wholly above 0.1 THz, and at most the ten highest are listed.
| Energy (meV) | THz | S (fm² per meV and atom) | Standard error of S over ten batches of directions |
| --- | --- | --- | --- |
| 4.6 | 1.10 | 0.3059 | ±0.0077 |
| 8.5 | 2.05 | 0.2293 | ±0.0021 |
| 12.4 | 3.00 | 0.2100 | ±0.0021 |
| 24.1 | 5.83 | 0.0591 | ±0.0014 |
| 28.0 | 6.78 | 0.0461 | ±0.0010 |
| 37.2 | 8.99 | 0.0851 | ±0.0014 |
| 48.9 | 11.82 | 0.0294 | ±0.0007 |
| 56.7 | 13.72 | 0.0312 | ±0.0005 |
| 59.3 | 14.35 | 0.0282 | ±0.0007 |
| 61.9 | 14.98 | 0.0277 | ±0.0005 |

Limits and warnings
The bars cover the sampling alone. Incoherent scattering, absorption, scattering by several phonons and the modes' widths are left out, as is which Q and E an instrument can reach.
With the force constants interpolated between the supercell's own wave vectors, S9 has imaginary modes down to 0.30i THz, which are left out of any sum that meets them. At q = (0, 0, −1/2) in the conventional cell's reciprocal axes, interpolation gives 0.30i THz, and a supercell that holds that wave vector gives 0.28 THz. So that mode is an artefact of the interpolation.
In S9 46% of the rms force at 600 K isn't harmonic, so its values at that temperature and above are rough.
No separate long-range electric term is added to the phonons, so the splitting of longitudinal from transverse optical modes is missing at Γ and rough near it.
Neutrons are strongly absorbed by natural B, and that absorption is left out.

Wall time and hardware
The phonons, the pair distributions and the neutron spectra together, in the learned potential, for S9 (52 atoms in the cell): 93 s on one H100 and 20 CPU cores, both shared with up to five other calculations.
